# More states and competing phases in DFT: K2Tl2Ag2Sn9Au3Cl27

DFT here is VASP in r²SCAN+rVV10.

AgCl, as DFT relaxed it:
Fm-3m; a 5.501, b 5.501, c 5.501, α 90.0, β 90.0, γ 90.0
Ag 4a 0.000 0.000 0.000
Cl 4b 0.500 0.000 0.000
Ag has 6 Cl at 2.75 Å.

The relaxation of AgCl on the coarser k-mesh, printed by the script:
step  energy/eV  volume/Å³  force/(eV/Å)  pressure/GPa  cycles
   1  -25.82283     42.888             0        -1.427       8
   2  -25.82828     42.036             0        -0.418      12
   3   -25.8289     41.612             0         0.152      11

VASP's OSZICAR for AgCl, on the final 7×7×7 k-mesh:
       N       E                     dE             d eps       ncg     rms          rms(c)
DAV:   1    -0.258388770981E+02   -0.25839E+02   -0.69300E-01  1616   0.733E+00    0.960E-01
DAV:   2    -0.258319065239E+02    0.69706E-02   -0.34863E-02  1920   0.233E+00    0.648E-01
DAV:   3    -0.258307514346E+02    0.11551E-02   -0.31037E-03  1952   0.574E-01    0.261E-01
DAV:   4    -0.258305818717E+02    0.16956E-03   -0.91029E-04  1888   0.461E-01    0.364E-02
DAV:   5    -0.258305673550E+02    0.14517E-04   -0.91339E-05  1968   0.148E-01    0.170E-02
DAV:   6    -0.258305715452E+02   -0.41901E-05   -0.65612E-06  1952   0.157E-02    0.820E-03
DAV:   7    -0.258305732684E+02   -0.17232E-05   -0.80796E-07  1744   0.570E-03    0.143E-03
DAV:   8    -0.258305732794E+02   -0.10985E-07   -0.10670E-07  1184   0.411E-03
   1 F= -.25830573E+02 E0= -.25830573E+02  d E =-.128356E-15

K2SnCl6, as DFT relaxed it:
Fm-3m; a 9.876, b 9.876, c 9.876, α 90.0, β 90.0, γ 90.0
K 8c 0.250 0.250 0.750
Sn 4a 0.000 0.000 0.000
Cl 24e 0.753 0.000 0.000
K has 12 Cl at 3.49 Å; Sn has 6 Cl at 2.44 Å.

The relaxation of K2SnCl6 on the coarser k-mesh, printed by the script:
step  energy/eV  volume/Å³  force/(eV/Å)  pressure/GPa  cycles
   1  -90.99026    250.026        0.0108        -0.587      11
   2  -91.00461    245.059        0.0084         -0.25      10
   3  -91.00812    240.799        0.0018         0.104      10

VASP's OSZICAR for K2SnCl6, on the final 4×4×4 k-mesh:
       N       E                     dE             d eps       ncg     rms          rms(c)
DAV:   1    -0.910114807155E+02   -0.91011E+02   -0.15075E+00  1192   0.122E+01    0.232E+00
DAV:   2    -0.910065681204E+02    0.49126E-02   -0.12363E-01  1432   0.451E+00    0.168E+00
DAV:   3    -0.910099575844E+02   -0.33895E-02   -0.32052E-02  1444   0.247E+00    0.485E-01
DAV:   4    -0.910100287410E+02   -0.71157E-04   -0.38634E-03  1384   0.700E-01    0.345E-01
DAV:   5    -0.910099301993E+02    0.98542E-04   -0.64885E-04  1344   0.159E-01    0.142E-01
DAV:   6    -0.910099514046E+02   -0.21205E-04   -0.11020E-04  1400   0.115E-01    0.520E-02
DAV:   7    -0.910099330472E+02    0.18357E-04   -0.15797E-05  1056   0.407E-02    0.165E-02
DAV:   8    -0.910099356740E+02   -0.26268E-05   -0.20084E-06   840   0.145E-02
   1 F= -.91009936E+02 E0= -.91009936E+02  d E =-.135859E-21

Ag3Au5, as DFT relaxed it:
Cmmm; a 8.351, b 8.453, c 3.896, α 90.0, β 90.0, γ 90.0
Ag 2b 0.500 0.000 0.000
Ag 4h 0.749 0.000 0.500
Au 2a 0.000 0.000 0.000
Au 4e 0.250 0.250 0.000
Au 4j 0.500 0.249 0.500
Ag has 12 neighbours at 2.85–2.98 Å; Au has 12 neighbours at 2.86–2.98 Å.

The relaxation of Ag3Au5 on the coarser k-mesh, printed by the script:
step   energy/eV  volume/Å³  force/(eV/Å)  pressure/GPa  cycles
   1  -303.79693    141.161         0.004        -3.522       9
   2  -303.86089    139.281        0.0081        -1.826      11
   3  -303.89577     138.27        0.0155        -0.806      11
   4  -303.89634    137.489        0.0148         0.032      11
   5  -303.89777    137.505        0.0043          0.05      11

VASP's OSZICAR for Ag3Au5, on the final 9×6×6 k-mesh:
       N       E                     dE             d eps       ncg     rms          rms(c)
DAV:   1    -0.304008636207E+03   -0.30401E+03   -0.36589E+00 19084   0.225E+01    0.939E+00
DAV:   2    -0.303937904933E+03    0.70731E-01   -0.29669E-01 22995   0.736E+00    0.576E+00
DAV:   3    -0.303937445701E+03    0.45923E-03   -0.94937E-02 22299   0.280E+00    0.128E+00
DAV:   4    -0.303934830081E+03    0.26156E-02   -0.23278E-02 17652   0.257E+00    0.259E-01
DAV:   5    -0.303934798222E+03    0.31860E-04   -0.28038E-03 16378   0.118E+00    0.939E-02
DAV:   6    -0.303934859412E+03   -0.61190E-04   -0.49851E-04 22044   0.270E-01    0.801E-02
DAV:   7    -0.303934880249E+03   -0.20838E-04   -0.39105E-05 18114   0.103E-01    0.879E-03
DAV:   8    -0.303934884332E+03   -0.40825E-05   -0.91419E-06 10140   0.447E-02    0.459E-03
DAV:   9    -0.303934884890E+03   -0.55803E-06   -0.18534E-06  7523   0.206E-02
   1 F= -.30393488E+03 E0= -.30392679E+03  d E =-.161873E-01

Ag3Au7, as DFT relaxed it:
C2/m; a 14.910, b 3.910, c 6.026, α 90.0, β 101.8, γ 90.0
Ag 2a 0.000 0.000 0.000
Ag 4i 0.200 0.000 0.600
Au 2c 0.000 0.000 0.500
Au 4i 0.199 0.000 0.100
Au 4i 0.399 0.000 0.700
Au 4i 0.400 0.000 0.201
Ag has 12 neighbours at 2.86–3.02 Å; Au has 12 neighbours at 2.86–3.02 Å.

The relaxation of Ag3Au7 on the coarser k-mesh, printed by the script:
step   energy/eV  volume/Å³  force/(eV/Å)  pressure/GPa  cycles
   1  -402.77266    176.439        0.0544        -3.767       9
   2  -402.84198    172.346        0.0112        -0.467      13
   3  -402.84872     171.25        0.0196         0.575      11
   4  -402.85012    171.862        0.0027         0.063      12
   5  -402.85082    171.923        0.0025        -0.076      13

VASP's OSZICAR for Ag3Au7, on the final 9×6×5 k-mesh:
       N       E                     dE             d eps       ncg     rms          rms(c)
DAV:   1    -0.402948556268E+03   -0.40295E+03   -0.38963E+00 44426   0.161E+01    0.900E+00
DAV:   2    -0.402863191163E+03    0.85365E-01   -0.36391E-01 57232   0.694E+00    0.681E+00
DAV:   3    -0.402869520116E+03   -0.63290E-02   -0.14322E-01 57466   0.295E+00    0.573E-01
DAV:   4    -0.402862548308E+03    0.69718E-02   -0.31675E-02 51208   0.227E+00    0.152E-01
DAV:   5    -0.402862824993E+03   -0.27668E-03   -0.23802E-03 49434   0.657E-01    0.566E-02
DAV:   6    -0.402862896498E+03   -0.71504E-04   -0.25224E-04 55456   0.163E-01    0.270E-02
DAV:   7    -0.402862916335E+03   -0.19837E-04   -0.12358E-05 26970   0.627E-02    0.181E-02
DAV:   8    -0.402862922430E+03   -0.60949E-05   -0.88872E-06 24360   0.313E-02    0.589E-03
DAV:   9    -0.402862922517E+03   -0.87835E-07   -0.24748E-06 18638   0.233E-02
   1 F= -.40286292E+03 E0= -.40285656E+03  d E =-.127251E-01

Ag2Au3, as DFT relaxed it:
P4/m; a 6.411, b 6.411, c 4.167, α 90.0, β 90.0, γ 90.0
Ag 4k 0.300 0.100 0.500
Au 1a 0.000 0.000 0.000
Au 4j 0.601 0.199 0.000
Au 1d 0.500 0.500 0.500
Ag has 12 neighbours at 2.86–2.91 Å; Au has 12 neighbours at 2.86–2.91 Å.

The relaxation of Ag2Au3 on the coarser k-mesh, printed by the script:
step   energy/eV  volume/Å³  force/(eV/Å)  pressure/GPa  cycles
   1  -372.23024     176.27        0.0384        -3.823      10
   2  -372.29302    170.649        0.0112         0.481      14
   3  -372.29425     171.26        0.0019         -0.02      13

VASP's OSZICAR for Ag2Au3, on the final 8×5×5 k-mesh:
       N       E                     dE             d eps       ncg     rms          rms(c)
DAV:   1    -0.372433290106E+03   -0.37243E+03   -0.38116E+00 11476   0.153E+01    0.793E+00
DAV:   2    -0.372342669661E+03    0.90620E-01   -0.37857E-01 15008   0.729E+00    0.632E+00
DAV:   3    -0.372347091640E+03   -0.44220E-02   -0.13082E-01 15012   0.292E+00    0.124E+00
DAV:   4    -0.372342808701E+03    0.42829E-02   -0.23535E-02 12856   0.205E+00    0.143E-01
DAV:   5    -0.372342947834E+03   -0.13913E-03   -0.18165E-03 13516   0.574E-01    0.530E-02
DAV:   6    -0.372343022083E+03   -0.74249E-04   -0.21041E-04 14144   0.136E-01    0.252E-02
DAV:   7    -0.372343043697E+03   -0.21614E-04   -0.10244E-05  7144   0.409E-02    0.111E-02
DAV:   8    -0.372343046424E+03   -0.27269E-05   -0.35481E-06  4896   0.307E-02
   1 F= -.37234305E+03 E0= -.37233688E+03  d E =-.123363E-01

Ag3Au4, as DFT relaxed it:
Immm; a 2.877, b 4.168, c 20.004, α 90.0, β 90.0, γ 90.0
Ag 4j 0.000 0.500 0.857
Ag 2d 0.000 0.500 0.000
Au 4j 0.000 0.500 0.714
Au 4j 0.500 0.000 0.929
Ag has 12 neighbours at 2.86–2.91 Å; Au has 12 neighbours at 2.85–2.92 Å.

The relaxation of Ag3Au4 on the coarser k-mesh, printed by the script:
step   energy/eV  volume/Å³  force/(eV/Å)  pressure/GPa  cycles
   1  -254.45891    123.482         0.025        -3.906       9
   2  -254.50664    119.831        0.0193         0.193      14
   3  -254.50913    119.507        0.0098         0.394      11
   4  -254.51253    119.965        0.0017          0.06      11

VASP's OSZICAR for Ag3Au4, on the final 12×8×4 k-mesh:
       N       E                     dE             d eps       ncg     rms          rms(c)
DAV:   1    -0.254585987998E+03   -0.25459E+03   -0.33884E+00 38584   0.246E+01    0.875E+00
DAV:   2    -0.254492455907E+03    0.93532E-01   -0.33977E-01 44608   0.102E+01    0.518E+00
DAV:   3    -0.254492363766E+03    0.92141E-04   -0.10289E-01 44424   0.394E+00    0.147E+00
DAV:   4    -0.254490010449E+03    0.23533E-02   -0.13882E-02 37760   0.246E+00    0.399E-01
DAV:   5    -0.254490045767E+03   -0.35318E-04   -0.29980E-03 41016   0.655E-01    0.136E-01
DAV:   6    -0.254490117903E+03   -0.72137E-04   -0.31038E-04 37592   0.294E-01    0.762E-02
DAV:   7    -0.254490138422E+03   -0.20519E-04   -0.75086E-05 42544   0.163E-01    0.267E-02
DAV:   8    -0.254490143908E+03   -0.54861E-05   -0.46463E-06 16432   0.393E-02    0.680E-03
DAV:   9    -0.254490144539E+03   -0.63090E-06   -0.21766E-06 14832   0.200E-02
   1 F= -.25449014E+03 E0= -.25448410E+03  d E =-.120817E-01

Ag3Au8, as DFT relaxed it:
C2/m; a 9.126, b 4.127, c 10.460, α 90.0, β 106.4, γ 90.0
Ag 2a 0.000 0.000 0.000
Ag 4i 0.909 0.000 0.364
Au 4i 0.727 0.000 0.091
Au 4i 0.045 0.500 0.817
Au 4i 0.318 0.500 0.728
Au 4i 0.136 0.500 0.455
Ag has 12 neighbours at 2.85–2.92 Å; Au has 12 neighbours at 2.86–2.92 Å.

The relaxation of Ag3Au8 on the coarser k-mesh, printed by the script:
step   energy/eV  volume/Å³  force/(eV/Å)  pressure/GPa  cycles
   1  -452.34793    194.888        0.0774        -4.349      10
   2  -452.43709    190.409         0.025        -1.112      13
   3  -452.43848    188.049        0.0214         0.634      12
   4  -452.44717    188.755        0.0044         0.085      14
   5  -452.44713    189.123        0.0053        -0.101      12
   6   -452.4479    188.946        0.0026         0.008      12

VASP's OSZICAR for Ag3Au8, on the final 9×8×4 k-mesh:
       N       E                     dE             d eps       ncg     rms          rms(c)
DAV:   1    -0.452447880120E+03   -0.45245E+03   -0.42706E+00 53711   0.162E+01    0.986E+00
DAV:   2    -0.452354830783E+03    0.93049E-01   -0.38073E-01 66152   0.645E+00    0.727E+00
DAV:   3    -0.452365066206E+03   -0.10235E-01   -0.17748E-01 66888   0.321E+00    0.795E-01
DAV:   4    -0.452353655398E+03    0.11411E-01   -0.48461E-02 60344   0.297E+00    0.210E-01
DAV:   5    -0.452354141902E+03   -0.48650E-03   -0.41673E-03 68240   0.720E-01    0.701E-02
DAV:   6    -0.452354209595E+03   -0.67693E-04   -0.18043E-04 70543   0.172E-01    0.316E-02
DAV:   7    -0.452354238952E+03   -0.29357E-04   -0.37583E-05 39672   0.947E-02    0.148E-02
DAV:   8    -0.452354246713E+03   -0.77607E-05   -0.45234E-06 22511   0.265E-02    0.672E-03
DAV:   9    -0.452354246140E+03    0.57284E-06   -0.24060E-06 21743   0.205E-02
   1 F= -.45235425E+03 E0= -.45234692E+03  d E =-.146621E-01
